# A shear to the peak of the stress for S1: Na3Li3In3Ga3Cu4C4

Its self-consistent runs, the preliminary ones and those for corrections included. Energies and band edges depend on the program, functional, cutoff and k-points. This build of our DFT code has its own zero of energy, so its totals and levels can't be compared with an earlier build's, and its gaps can differ too
| Program | Functional | Cutoff (eV) | Cell | Å³/atom | k-points | Energy (eV) | Pressure (GPa) | Largest force (eV/Å) |
| --- | --- | --- | --- | --- | --- | --- | --- | --- |
| Our DFT code | r2scan+rvv10 | 500 | Na9Li9Cu12In9Ga9C12 | 16.720 | 22 | −2042.11052 | −0.006 | 0.0054 |
| Our DFT code | r2scan+rvv10 | 500 | Na9Li9Cu12In9Ga9C12 | 16.720 | 58 | −2042.14814 | −0.014 | 0.0293 |
| Our DFT code | r2scan+rvv10 | 500 | Na9Li9Cu12In9Ga9C12 | 16.720 | 42 | −2042.13560 | −0.010 | 0.0010 |
| Our DFT code | r2scan+rvv10 | 500 | Na9Li9Cu12In9Ga9C12 | 16.887 | 42 | −2042.10536 | −0.507 | 0.0011 |
| Our DFT code | r2scan+rvv10 | 500 | Na9Li9Cu12In9Ga9C12 | 16.887 | 42 | −2042.11401 | −0.414 | 0.0012 |
| Our DFT code | r2scan+rvv10 | 500 | Na9Li9Cu12In9Ga9C12 | 16.887 | 42 | −2042.11133 | −0.498 | 0.0010 |
| Our DFT code | r2scan+rvv10 | 500 | Na9Li9Cu12In9Ga9C12 | 16.720 | 42 | −2042.12787 | −0.014 | 0.0008 |
| Our DFT code | r2scan+rvv10 | 500 | Na9Li9Cu12In9Ga9C12 | 16.720 | 42 | −2042.12925 | −0.011 | 0.0007 |
| Our DFT code | r2scan+rvv10 | 500 | Na9Li9Cu12In9Ga9C12 | 16.716 | 42 | −2042.13598 | 0.003 | 0.0007 |
| Our DFT code | r2scan+rvv10 | 500 | Na9Li9Cu12In9Ga9C12 | 16.703 | 42 | −2042.02996 | 0.050 | 0.0009 |
| Our DFT code | r2scan+rvv10 | 500 | Na9Li9Cu12In9Ga9C12 | 16.716 | 42 | −2042.03235 | −0.002 | 0.0017 |
| Our DFT code | r2scan+rvv10 | 500 | Na9Li9Cu12In9Ga9C12 | 16.716 | 42 | −2042.03229 | −0.001 | 0.0014 |
| Our DFT code | r2scan+rvv10 | 500 | Na9Li9Cu12In9Ga9C12 | 16.716 | 42 | −2041.52833 | 0.020 | 0.0009 |
| Our DFT code | r2scan+rvv10 | 500 | Na9Li9Cu12In9Ga9C12 | 16.732 | 42 | −2041.53243 | −0.009 | 0.0008 |
| Our DFT code | r2scan+rvv10 | 500 | Na9Li9Cu12In9Ga9C12 | 16.730 | 42 | −2041.53188 | 0.000 | 0.0005 |
| Our DFT code | r2scan+rvv10 | 500 | Na9Li9Cu12In9Ga9C12 | 16.744 | 42 | −2041.03848 | −0.464 | 0.0009 |
| Our DFT code | r2scan+rvv10 | 500 | Na9Li9Cu12In9Ga9C12 | 16.607 | 42 | −2041.12698 | −0.036 | 0.0006 |
| Our DFT code | r2scan+rvv10 | 500 | Na9Li9Cu12In9Ga9C12 | 16.590 | 42 | −2041.13008 | 0.015 | 0.0015 |
| Our DFT code | r2scan+rvv10 | 500 | Na9Li9Cu12In9Ga9C12 | 16.594 | 42 | −2041.13098 | 0.003 | 0.0009 |
| Our DFT code | r2scan+rvv10 | 500 | Na9Li9Cu12In9Ga9C12 | 16.723 | 42 | −2041.83008 | 0.001 | 0.0008 |
| Our DFT code | r2scan+rvv10 | 500 | Na9Li9Cu12In9Ga9C12 | 16.722 | 42 | −2041.83029 | −0.001 | 0.0007 |
| Our DFT code | r2scan+rvv10 | 500 | Na9Li9Cu12In9Ga9C12 | 16.663 | 42 | −2041.38251 | −0.211 | 0.0014 |
| Our DFT code | r2scan+rvv10 | 500 | Na9Li9Cu12In9Ga9C12 | 16.596 | 42 | −2041.40524 | −0.001 | 0.0016 |
| Our DFT code | r2scan+rvv10 | 500 | Na9Li9Cu12In9Ga9C12 | 16.592 | 42 | −2041.40749 | 0.015 | 0.0009 |
| Our DFT code | r2scan+rvv10 | 500 | Na9Li9Cu12In9Ga9C12 | 16.598 | 42 | −2041.40825 | 0.001 | 0.0013 |
| Our DFT code | r2scan+rvv10 | 500 | Na9Li9Cu12In9Ga9C12 | 16.726 | 42 | −2041.69156 | 0.001 | 0.0008 |
| Our DFT code | r2scan+rvv10 | 500 | Na9Li9Cu12In9Ga9C12 | 16.734 | 42 | −2041.35266 | 0.009 | 0.0012 |
